# Charges and bonding: Mn2Si3S9O, polymorph F2

The nominal charges in Mn2Si3S9O are Mn +4, Si +4, S -2 and O -2.

Charges and bonding of Mn2Si3S9O in polymorph F2
Structure: F2-1 (P1), 30 atoms, standing for 100% of the weight at 300 K
That share includes any other orderings that were assigned to it
Spins: collinear, with opposed sublattices, the lowest order found in this cell; U − J: Mn 1.8 eV, as calculated in VASP for this composition, chosen within the range tried to match HSE06's moment
Method: Bader basins of the density in r²SCAN+U with rVV10, by critic2

Bader charges (e) and basin volumes (Å³), as each element's mean (± is the change with lighter settings and to HSE06, and at least 0.01)
Mn: +1.29 ± 0.01, nominal charge +4, volume 13.4, sites from +1.27 to +1.31
Si: +2.70 ± 0.02, nominal charge +4, volume 5.5, sites from +2.58 to +2.79
S: -1.01 ± 0.01, nominal charge -2, volume 30.9, sites from -1.35 to +0.03
O: -1.64 ± 0.01, nominal charge -2, volume 17.8
Nominal charges are assumed with the formula, for every polymorph alike, and need not be this structure's oxidation states

Hirshfeld charges (e), as each element's mean
Mn +0.23, Si +0.24, S -0.10, O -0.26

Least density on the line between neighbours (e/Å³), as a mean, with their mean distance and the ELF there
Si–O: 1.03 at 1.62 Å, ELF 0.77
S–S: 0.99 at 2.07 Å, ELF 0.82
Si–S: 0.71 at 2.13 Å, ELF 0.89
Mn–S: 0.35 at 2.53 Å, ELF 0.29
Only the outer shell of Si counts in this ELF, which raises it beside that element even where a bond is ionic. A high value there doesn't show covalent bonding.

Range of the smooth density's electrostatic energy at the nuclei, among each element's sites (eV; not core levels: no exchange, correlation or one-centre terms)
Mn 0.19, Si 0.17, S 2.10, O 0.01

Moments of 0.1 μB or more, in spheres (radii Mn 1.08 Å; the spin outside is missed, so projected moments can be larger)
Mn +4.33, -4.27, +4.33, -4.28

Wall time and hardware
r²SCAN+rVV10+U, self-consistent (for the charges), in VASP at 600 eV, 30 atoms of F2-1 (P1), 8 k-points, 132 bands: 818 s on 16 CPU cores (AMD EPYC)
r²SCAN+rVV10+U, ELF of converged orbitals (for the charges), in VASP at 600 eV, 30 atoms of F2-1 (P1), 8 k-points, 132 bands: 16 s on 16 CPU cores (AMD EPYC)
r²SCAN+U, self-consistent (for the charges' error bars), in VASP at 500 eV, 30 atoms of F2-1 (P1), 2 k-points, 130 bands: 183 s on 16 CPU cores (AMD EPYC)
HSE06, self-consistent from converged r²SCAN+U orbitals (for the charges' error bars), in VASP at 500 eV, 30 atoms of F2-1 (P1), 2 k-points, 128 bands: 472 s on 16 CPU cores (AMD EPYC)
Bader basins in critic2, 30 atoms of F2-1 (P1), grid 120×160×192: 22.4 s with 16 CPU threads (AMD EPYC)
Hirshfeld charges in critic2, 30 atoms of F2-1 (P1), grid 120×160×192: 21.8 s with 16 CPU threads (AMD EPYC)
